# Excerpts of the DFT runs: TiXeO3

Calculated with VASP (r²SCAN+rVV10).

The nominal charges in TiXeO3 are Ti +4, Xe +2 and O -2.

VASP, the last line of OSZICAR for every state that had DFT:
polymorph S83, state S83, 40 atoms: 1 F= -.52443068E+03 E0= -.52443068E+03  d E =-.153907E-15  mag=     8.0000
    E0 / atoms = -524.43068 / 40 = -13.11077 eV
polymorph S3, state S3, 60 atoms: 1 F= -.78663859E+03 E0= -.78663859E+03  d E =-.591999E-21  mag=    12.0007
    E0 / atoms = -786.63859 / 60 = -13.11064 eV
polymorph S1, state S1, 60 atoms: 1 F= -.78663354E+03 E0= -.78663354E+03  d E =-.283666E-31  mag=    12.0003
    E0 / atoms = -786.63354 / 60 = -13.11056 eV
polymorph S2, state S2, 60 atoms: 1 F= -.78663117E+03 E0= -.78663117E+03  d E =-.717190E-19  mag=    12.0001
    E0 / atoms = -786.63117 / 60 = -13.11052 eV
polymorph S7, state S7, 60 atoms: 1 F= -.78660949E+03 E0= -.78660949E+03  d E =-.151665E-15  mag=    12.0005
    E0 / atoms = -786.60949 / 60 = -13.11016 eV
polymorph S8, state S8, 60 atoms: 1 F= -.78659977E+03 E0= -.78659977E+03  d E =-.494844E-14  mag=    12.0007
    E0 / atoms = -786.59977 / 60 = -13.11000 eV
polymorph S5, state S5, 60 atoms: 1 F= -.78658855E+03 E0= -.78658855E+03  d E =-.138912E-16  mag=    12.0005
    E0 / atoms = -786.58855 / 60 = -13.10981 eV
polymorph S133, state S133, 60 atoms: 1 F= -.78657937E+03 E0= -.78657937E+03  d E =-.703775E-12  mag=    12.0010
    E0 / atoms = -786.57937 / 60 = -13.10966 eV
polymorph S6, state S6, 60 atoms: 1 F= -.78657176E+03 E0= -.78657176E+03  d E =-.404686E-30  mag=    12.0004
    E0 / atoms = -786.57176 / 60 = -13.10953 eV
polymorph S4, state S4, 60 atoms: 1 F= -.78656573E+03 E0= -.78656573E+03  d E =-.267985E-34  mag=    12.0004
    E0 / atoms = -786.56573 / 60 = -13.10943 eV
polymorph S18, state S18, 60 atoms: 1 F= -.78651219E+03 E0= -.78651219E+03  d E =-.207960E-32  mag=    12.0014
    E0 / atoms = -786.51219 / 60 = -13.10854 eV
polymorph S15, state S15, 60 atoms: 1 F= -.78651068E+03 E0= -.78651068E+03  d E =-.446317E-14  mag=    12.0011
    E0 / atoms = -786.51068 / 60 = -13.10851 eV
polymorph S27, state S27, 60 atoms: 1 F= -.78646959E+03 E0= -.78646959E+03  d E =-.240897E-48  mag=    12.0010
    E0 / atoms = -786.46959 / 60 = -13.10783 eV
polymorph S36, state S36, 60 atoms: 1 F= -.78642147E+03 E0= -.78642147E+03  d E =-.753296E-12  mag=    12.0013
    E0 / atoms = -786.42147 / 60 = -13.10702 eV
polymorph S326, state S326, 30 atoms: 1 F= -.39302303E+03 E0= -.39302303E+03  d E =-.291522E-42  mag=     5.9999
    E0 / atoms = -393.02303 / 30 = -13.10077 eV

VASP's OSZICAR for state S7:
       N       E                     dE             d eps       ncg     rms          rms(c)
DAV:   1     0.878519993230E+04    0.87852E+04   -0.20729E+05  6488   0.167E+03
DAV:   2     0.135840765485E+04   -0.74268E+04   -0.69569E+04  9888   0.938E+02
DAV:   3    -0.723044864909E+03   -0.20815E+04   -0.19880E+04 11520   0.594E+02
DAV:   4    -0.104042320704E+04   -0.31738E+03   -0.30622E+03 11464   0.238E+02
DAV:   5    -0.107835165673E+04   -0.37928E+02   -0.36963E+02 11600   0.846E+01
DAV:   6    -0.108439568184E+04   -0.60440E+01   -0.58863E+01 11344   0.260E+01    0.613E+01
DAV:   7    -0.813197277545E+03    0.27120E+03   -0.89040E+01 10528   0.563E+01    0.372E+01
DAV:   8    -0.799236077513E+03    0.13961E+02   -0.34686E+02 11168   0.750E+01    0.424E+01
DAV:   9    -0.787949360823E+03    0.11287E+02   -0.90086E+01 10680   0.762E+01    0.136E+01
DAV:  10    -0.793477563031E+03   -0.55282E+01   -0.36009E+01 11040   0.236E+01    0.177E+01
DAV:  11    -0.786699810312E+03    0.67778E+01   -0.11943E+01 11080   0.216E+01    0.546E+00
DAV:  12    -0.786570902757E+03    0.12891E+00   -0.33668E+00 11416   0.871E+00    0.213E+00
DAV:  13    -0.786645006547E+03   -0.74104E-01   -0.62669E-01 10952   0.304E+00    0.155E+00
DAV:  14    -0.786631556603E+03    0.13450E-01   -0.72151E-02 11328   0.185E+00    0.911E-01
DAV:  15    -0.786618400404E+03    0.13156E-01   -0.63155E-02 10520   0.141E+00    0.513E-01
DAV:  16    -0.786620068299E+03   -0.16679E-02   -0.27167E-02 11312   0.697E-01    0.620E-01
DAV:  17    -0.786612605419E+03    0.74629E-02   -0.82157E-03 11408   0.693E-01    0.192E-01
DAV:  18    -0.786610569802E+03    0.20356E-02   -0.44366E-03 10200   0.263E-01    0.114E-01
DAV:  19    -0.786610336175E+03    0.23363E-03   -0.19296E-03 11056   0.217E-01    0.138E-01
DAV:  20    -0.786609951893E+03    0.38428E-03   -0.54836E-04  9856   0.137E-01    0.841E-02
DAV:  21    -0.786609694915E+03    0.25698E-03   -0.64844E-04  9256   0.907E-02    0.352E-02
DAV:  22    -0.786609639539E+03    0.55375E-04   -0.21024E-04  7968   0.653E-02    0.236E-02
DAV:  23    -0.786609602187E+03    0.37353E-04   -0.54701E-05  5792   0.400E-02    0.227E-02
DAV:  24    -0.786609551380E+03    0.50807E-04   -0.47389E-05  5288   0.387E-02    0.169E-02
DAV:  25    -0.786609524234E+03    0.27146E-04   -0.36865E-05  4744   0.363E-02    0.155E-02
DAV:  26    -0.786609502307E+03    0.21927E-04   -0.49114E-05  4840   0.416E-02    0.995E-03
DAV:  27    -0.786609492907E+03    0.93996E-05   -0.71296E-05  6072   0.300E-02
   1 F= -.78660949E+03 E0= -.78660949E+03  d E =-.151665E-15  mag=    12.0005

VASP's OUTCAR for state S7, positions and forces, with the atoms in the order O O O O O O O O O O O O O O O O O O O O O O O O O O O O O O O O O O O O Ti Ti Ti Ti Ti Ti Ti Ti Ti Ti Ti Ti Xe Xe Xe Xe Xe Xe Xe Xe Xe Xe Xe Xe:
 POSITION                                       TOTAL-FORCE (eV/Angst)
 -----------------------------------------------------------------------------------
      7.62932      1.31204     18.29697         0.009946      0.010880     -0.010689
      6.26191      2.18083     12.52820         0.000457      0.000088     -0.006345
      6.26335      2.18076      9.89896        -0.000091      0.000594     -0.005589
      8.11776      0.68505     10.90100         0.001134      0.000615      0.006688
      1.34294      8.25312      2.11238        -0.001065      0.005287     -0.001736
      0.70388      0.68620      8.26750         0.000501      0.000150      0.007028
      4.71418      2.35855      2.60649         0.005219      0.000850     -0.002556
      2.54600      5.17116     12.53071        -0.002990     -0.000182     -0.007100
      2.55453      5.17447      9.89905        -0.000434     -0.000451     -0.006366
      4.40861      3.67828     10.90164         0.001172      0.000400      0.007618
      6.57243      9.71035     18.38775        -0.008782     -0.016937      0.013162
      4.41220      3.67892      8.27217        -0.000555      0.000575      0.007793
      1.47342      0.37549      2.60233         0.000004     -0.005622      0.004983
      6.25465      8.16273     12.53642        -0.000773      0.000449     -0.006431
      6.26562      8.16596      9.90681        -0.000079     -0.000325     -0.006166
      4.41061      6.66461     10.90235         0.000836      0.000992      0.006474
      3.17164      4.21137     18.65729        -0.003270      0.011099      0.002449
      4.42605      6.66845      8.27192        -0.000114     -0.000663      0.008487
      5.04125      2.68050     20.51681         0.002931      0.008521     -0.005434
      2.55387      2.18025     12.52704        -0.000224     -0.000332     -0.006583
      2.55363      2.18254      9.89912        -0.000637      0.000441     -0.005754
      4.40703      0.68757     10.89483         0.000996      0.000211      0.006521
      6.58673      1.00971      0.57900        -0.032133     -0.009284      0.012582
      4.40329      0.68684      8.26659        -0.000296     -0.000156      0.006808
      3.17830      3.11990     18.13829         0.000925     -0.008818     -0.007360
      6.27244      5.17154     12.53505         0.002210     -0.001316     -0.007860
      6.26529      5.17131      9.90714        -0.000541     -0.000300     -0.006550
      8.11869      3.67583     10.90015         0.001211      0.000543      0.005909
      3.36331      0.68829      0.28391        -0.003783     -0.004921      0.007716
      0.69773      3.67824      8.27015         0.000048      0.000264      0.006681
      0.12111      1.56718      0.08952         0.032352      0.011144     -0.014115
      2.56601      8.16208     12.53296         0.000533      0.000364     -0.005434
      2.55682      8.15936      9.90156        -0.000917     -0.000077     -0.005609
      8.11943      6.67112     10.90465         0.000913      0.000553      0.007189
      5.31544      3.27483      2.09624        -0.005499      0.004577      0.002950
      0.68760      6.66798      8.27097        -0.000606      0.000311      0.005124
      8.11879      2.18252      9.29626        -0.000056     -0.000797      0.004064
      6.26103      0.68582     11.50350        -0.000072     -0.001656     -0.004726
      4.41184      5.17331      9.29801        -0.000251     -0.000754      0.004983
      2.55290      3.67685     11.50373         0.001386     -0.000695     -0.004633
      8.12042      8.16324      9.30067        -0.000516      0.000825      0.004146
      2.55529      6.66770     11.50667         0.000469     -0.003341     -0.005571
      4.40838      2.18112      9.29406         0.000617      0.000640      0.005323
      2.55355      0.68600     11.50162         0.000305     -0.001820     -0.004984
      8.11840      5.17338      9.29886         0.000036     -0.000439      0.005673
      6.26418      3.67836     11.50617         0.000059     -0.001012     -0.001977
      4.41244      8.16331      9.29772        -0.000097     -0.000447      0.004720
      6.26460      6.66782     11.51073        -0.000350     -0.001974     -0.005818
      1.49662      4.43235      1.80255        -0.000774     -0.001391      0.000919
      8.12809      7.75309     15.55320        -0.003285     -0.000198     -0.004300
      2.57245      6.91562      5.27192        -0.000331     -0.001884      0.004342
      8.13504      3.37634     15.38147        -0.001366      0.006151     -0.015767
      2.54691      2.38420      5.46029        -0.000466      0.001287      0.004013
      3.15514      8.01618     19.10321        -0.003567     -0.002955     -0.001396
      5.13850      6.93902      1.76489         0.000478     -0.001530      0.001343
      4.41538      1.03878     15.41518         0.001552     -0.001159     -0.006001
      6.27318      9.15477      5.24075         0.002158      0.000982      0.005087
      4.41757      5.65869     15.54283         0.003278      0.000153     -0.006966
      6.27691      4.74939      5.34747         0.000888     -0.000374      0.007862
      7.01143      5.25628     19.02471         0.001305      0.002862      0.001179
 -----------------------------------------------------------------------------------
    total drift:                               -0.017414     -0.006250     -0.009752
